# Self-consistent phonons for Bi: Tl4Bi3Sb13

Its self-consistent runs, the preliminary ones and those for corrections included. Energies and band edges depend on the cutoff and k-points, and different programs and functionals share no zero
| Program | Functional | Cutoff (eV) | Cell | Å³/atom | k-points | Energy (eV) | Pressure (GPa) | Largest force (eV/Å) |
| --- | --- | --- | --- | --- | --- | --- | --- | --- |
| Our DFT code | r2scan+rvv10 | 500 | Bi2 | 35.621 | 19 | −24815.50959 | −0.304 | 0.0761 |
| Our DFT code | r2scan+rvv10 | 500 | Bi2 | 35.404 | 40 | −24815.48884 | −0.000 | 0.0003 |
| Our DFT code | r2scan+rvv10 | 500 | Bi2 | 35.508 | 65 | −24815.48165 | 0.000 | 0.0003 |
| Our DFT code | r2scan+rvv10 | 500 | Bi2 | 35.504 | 344 | −24815.47217 | 0.000 | 0.0000 |
| Our DFT code | r2scan+rvv10 | 500 | Bi2 | 35.504 | 256 | −24815.46929 | 0.016 | 0.0162 |
| Our DFT code | r2scan+rvv10 | 500 | Bi32 | 36.010 | 16 | −397045.77852 | −0.041 | 1.2085 |
| Our DFT code | r2scan+rvv10 | 500 | Bi32 | 36.010 | 16 | −397046.15666 | −0.001 | 1.0967 |
| Our DFT code | r2scan+rvv10 | 500 | Bi32 | 36.010 | 16 | −397046.22736 | −0.258 | 1.0816 |
| Our DFT code | r2scan+rvv10 | 500 | Bi32 | 36.010 | 16 | −397045.96557 | 0.107 | 1.1145 |
| Our DFT code | r2scan+rvv10 | 500 | Bi32 | 36.010 | 16 | −397046.23269 | 0.238 | 1.2371 |
| Our DFT code | r2scan+rvv10 | 500 | Bi32 | 36.010 | 16 | −397046.15086 | −0.007 | 1.7889 |
| Our DFT code | r2scan+rvv10 | 500 | Bi32 | 36.010 | 16 | −397046.09270 | −0.269 | 0.9593 |
| Our DFT code | r2scan+rvv10 | 500 | Bi32 | 36.010 | 16 | −397045.92623 | −0.121 | 1.7086 |
